# More states and competing phases in DFT: Li20Zr2Ti

DFT here is VASP in r²SCAN+rVV10.

S24, as DFT relaxed it:
P1; a 3.098, b 3.100, c 114.469, α 89.2, β 89.3, γ 60.0
Li 0.587 0.133 0.690
Li 0.186 0.753 0.932
Li 0.603 0.151 0.582
Li 0.274 0.799 0.603
Li 0.853 0.432 0.910
Li 0.501 0.034 0.996
Li 0.963 0.476 0.496
Li 0.175 0.725 0.974
Li 0.620 0.153 0.539
Li 0.238 0.781 0.799
Li 0.260 0.794 0.647
Li 0.591 0.133 0.625
Li 0.272 0.812 0.560
Li 0.513 0.071 0.953
Li 0.911 0.465 0.668
Li 0.923 0.440 0.776
Li 0.254 0.791 0.712
Li 0.243 0.786 0.755
Li 0.594 0.121 0.733
Li 0.152 0.680 0.018
Li 0.730 0.245 0.191
Li 0.306 0.833 0.388
Li 0.445 0.965 0.104
Li 0.193 0.773 0.888
Li 0.284 0.817 0.517
Li 0.630 0.143 0.453
Li 0.813 0.348 0.039
Li 0.288 0.817 0.431
Li 0.465 0.992 0.061
Li 0.341 0.856 0.299
Li 0.426 0.933 0.148
Li 0.772 0.278 0.126
Li 0.122 0.647 0.082
Li 0.617 0.162 0.410
Li 0.053 0.607 0.169
Li 0.006 0.533 0.276
Li 0.383 0.897 0.212
Li 0.346 0.876 0.255
Li 0.701 0.227 0.234
Li 0.284 0.820 0.474
Zr 0.545 0.103 0.864
Zr 0.893 0.445 0.822
Zr 0.978 0.504 0.364
Zr 0.993 0.517 0.323
Ti 0.220 0.774 0.843
Ti 0.319 0.845 0.343
Li has 12 neighbours at 2.98–3.26 Å; Zr has 9 or 10 neighbours at 2.97–3.22 Å; Ti has 12 neighbours at 2.97–3.10 Å.

The relaxation of S24 on the coarser k-mesh, printed by the script:
step   energy/eV  volume/Å³  force/(eV/Å)  pressure/GPa  cycles
   1  -287.94756    940.649         0.204         0.164      43
   2  -287.97394    959.583        0.2019        -0.189      23
   3  -287.95176    959.583        0.2044        -0.187      98
   4  -287.93119    940.517        0.2011          0.17      16
   5  -287.97843    961.947        0.0306        -0.208      20
   6   -287.9811    953.157        0.0464        -0.059      18
   7  -287.95788    953.157        0.0448        -0.065      49
   8  -287.92768    934.216        0.0426         0.332      17
   9  -287.95798     960.28        0.0302        -0.211      22
  10  -287.96087    956.347        0.0293        -0.141      21
  11  -287.95837    952.559        0.0301        -0.056      19

VASP's OSZICAR for S24, on the final 12×12×1 k-mesh:
       N       E                     dE             d eps       ncg     rms          rms(c)
DAV:   1    -0.516963652856E+03   -0.51696E+03   -0.40405E+02 34644   0.396E+01    0.626E+01
DAV:   2    -0.573918420509E+03   -0.56955E+02   -0.16664E+03 39108   0.140E+02    0.690E+01
DAV:   3    -0.364818407273E+03    0.20910E+03   -0.23250E+02 36440   0.934E+01    0.354E+01
DAV:   4    -0.301350992915E+03    0.63467E+02   -0.19696E+02 36704   0.245E+01    0.238E+01
DAV:   5    -0.296873872956E+03    0.44771E+01   -0.11015E+02 37536   0.231E+01    0.180E+01
DAV:   6    -0.288778315554E+03    0.80956E+01   -0.73055E+01 36480   0.251E+01    0.135E+01
DAV:   7    -0.289835694801E+03   -0.10574E+01   -0.12257E+01 35872   0.856E+00    0.850E+00
DAV:   8    -0.288403582958E+03    0.14321E+01   -0.99693E+00 37016   0.858E+00    0.588E+00
DAV:   9    -0.288376868150E+03    0.26715E-01   -0.44981E+00 35344   0.545E+00    0.465E+00
DAV:  10    -0.288502749237E+03   -0.12588E+00   -0.24672E+00 36488   0.315E+00    0.235E+00
DAV:  11    -0.288270392484E+03    0.23236E+00   -0.16280E+00 35576   0.295E+00    0.199E+00
DAV:  12    -0.288214037713E+03    0.56355E-01   -0.82396E-01 34896   0.189E+00    0.134E+00
DAV:  13    -0.288206078218E+03    0.79595E-02   -0.34559E-01 34432   0.163E+00    0.118E+00
DAV:  14    -0.288190180148E+03    0.15898E-01   -0.10909E-01 37608   0.105E+00    0.734E-01
DAV:  15    -0.288171486534E+03    0.18694E-01   -0.51771E-02 36656   0.509E-01    0.214E-01
DAV:  16    -0.288172341092E+03   -0.85456E-03   -0.81138E-03 34136   0.220E-01    0.141E-01
DAV:  17    -0.288172024540E+03    0.31655E-03   -0.68119E-03 32304   0.153E-01    0.118E-01
DAV:  18    -0.288171272282E+03    0.75226E-03   -0.49229E-03 31608   0.110E-01    0.415E-02
DAV:  19    -0.288171212899E+03    0.59383E-04   -0.51039E-04 29072   0.519E-02    0.282E-02
DAV:  20    -0.288171231640E+03   -0.18742E-04   -0.67275E-05 26192   0.433E-02    0.103E-02
DAV:  21    -0.288171243062E+03   -0.11421E-04   -0.20482E-05 17616   0.275E-02
   1 F= -.28817124E+03 E0= -.28811161E+03  d E =-.119274E+00

S15, as DFT relaxed it:
P1; a 3.102, b 3.103, c 57.658, α 88.5, β 88.5, γ 60.1
Li 0.278 0.966 0.036
Li 0.814 0.496 0.426
Li 0.175 0.854 0.339
Li 0.442 0.110 0.556
Li 0.934 0.619 0.081
Li 0.649 0.358 0.860
Li 0.497 0.167 0.383
Li 0.751 0.426 0.599
Li 0.213 0.889 0.210
Li 0.374 0.059 0.729
Li 0.793 0.475 0.513
Li 0.464 0.160 0.469
Li 0.852 0.530 0.296
Li 0.528 0.208 0.253
Li 0.069 0.756 0.642
Li 0.721 0.407 0.686
Li 0.906 0.563 0.167
Li 0.584 0.255 0.125
Li 0.335 0.029 0.815
Li 0.686 0.368 0.772
Zr 0.955 0.645 0.989
Zr 0.977 0.671 0.907
Ti 0.299 0.992 0.948
Li has 12 neighbours at 3.01–3.27 Å; Zr has 9 neighbours at 2.97–3.11 Å; Ti has 12 neighbours at 2.97–3.11 Å.

The relaxation of S15 on the coarser k-mesh, printed by the script:
step   energy/eV  volume/Å³  force/(eV/Å)  pressure/GPa  cycles
   1  -144.03039    471.131         0.215          0.13      40
   2  -144.04254    480.617        0.2142        -0.222      19
   3  -144.04879    484.219        0.0932        -0.219      15
   4  -144.05611    477.686        0.0404        -0.044      16
   5  -144.05645    479.672        0.0478        -0.149      17
   6  -144.05784    480.682        0.0233        -0.171      18

VASP's OSZICAR for S15, on the final 12×12×1 k-mesh:
       N       E                     dE             d eps       ncg     rms          rms(c)
DAV:   1    -0.971915577399E+03   -0.97192E+03   -0.41996E+03 18840   0.142E+02    0.108E+02
DAV:   2    -0.361773273137E+03    0.61014E+03   -0.31463E+03 18028   0.850E+01    0.877E+01
DAV:   3    -0.243722754909E+03    0.11805E+03   -0.15876E+03 19072   0.204E+02    0.375E+01
DAV:   4    -0.179750856982E+03    0.63972E+02   -0.15811E+02 18896   0.369E+01    0.273E+01
DAV:   5    -0.180236112148E+03   -0.48526E+00   -0.21416E+02 17968   0.265E+01    0.256E+01
DAV:   6    -0.146193333245E+03    0.34043E+02   -0.79386E+01 19504   0.339E+01    0.173E+01
DAV:   7    -0.146152852215E+03    0.40481E-01   -0.39788E+01 18944   0.285E+01    0.151E+01
DAV:   8    -0.157100692317E+03   -0.10948E+02   -0.44091E+01 17216   0.267E+01    0.298E+01
DAV:   9    -0.153015830749E+03    0.40849E+01   -0.95155E+01 17768   0.433E+01    0.156E+01
DAV:  10    -0.147161078461E+03    0.58548E+01   -0.12880E+01 16312   0.649E+00    0.112E+01
DAV:  11    -0.146660962534E+03    0.50012E+00   -0.61044E+00 18120   0.563E+00    0.861E+00
DAV:  12    -0.144481951330E+03    0.21790E+01   -0.13887E+01 18576   0.603E+00    0.412E+00
DAV:  13    -0.144429061426E+03    0.52890E-01   -0.43701E+00 17100   0.517E+00    0.237E+00
DAV:  14    -0.144323152698E+03    0.10591E+00   -0.22805E-01 19224   0.193E+00    0.178E+00
DAV:  15    -0.144229310723E+03    0.93842E-01   -0.12583E-01 16632   0.719E-01    0.116E+00
DAV:  16    -0.144145231087E+03    0.84080E-01   -0.30202E-01 17936   0.127E+00    0.635E-01
DAV:  17    -0.144140264270E+03    0.49668E-02   -0.15270E-02 16392   0.443E-01    0.508E-01
DAV:  18    -0.144142239248E+03   -0.19750E-02   -0.10407E-03 19536   0.157E-01    0.549E-01
DAV:  19    -0.144135816931E+03    0.64223E-02   -0.17235E-02 16276   0.248E-01    0.340E-01
DAV:  20    -0.144134400548E+03    0.14164E-02   -0.50891E-03 18688   0.367E-01    0.232E-01
DAV:  21    -0.144132582853E+03    0.18177E-02   -0.32275E-03 16952   0.171E-01    0.106E-01
DAV:  22    -0.144132378164E+03    0.20469E-03   -0.52247E-04 16676   0.113E-01    0.658E-02
DAV:  23    -0.144132873536E+03   -0.49537E-03   -0.38971E-03 16020   0.121E-01    0.991E-02
DAV:  24    -0.144132299101E+03    0.57443E-03   -0.34121E-03 17464   0.129E-01    0.341E-02
DAV:  25    -0.144132297369E+03    0.17325E-05   -0.67066E-05 13544   0.377E-02
   1 F= -.14413230E+03 E0= -.14410430E+03  d E =-.560019E-01

S33, as DFT relaxed it:
P1; a 3.102, b 3.105, c 114.634, α 90.7, β 90.0, γ 119.9
Li 0.884 0.354 0.696
Li 0.676 0.808 0.938
Li 0.843 0.263 0.588
Li 0.523 0.611 0.610
Li 0.322 0.148 0.916
Li 0.053 0.508 0.002
Li 0.843 0.187 0.502
Li 0.705 0.831 0.980
Li 0.501 0.551 0.523
Li 0.610 0.741 0.805
Li 0.547 0.647 0.653
Li 0.873 0.298 0.632
Li 0.502 0.593 0.567
Li 0.359 0.153 0.959
Li 0.212 0.998 0.675
Li 0.254 0.078 0.782
Li 0.564 0.708 0.718
Li 0.574 0.727 0.761
Li 0.894 0.377 0.739
Li 0.719 0.850 0.024
Li 0.434 0.264 0.175
Li 0.157 0.740 0.394
Li 0.085 0.565 0.111
Li 0.652 0.793 0.894
Li 0.488 0.387 0.372
Li 0.501 0.482 0.459
Li 0.396 0.205 0.045
Li 0.158 0.792 0.437
Li 0.072 0.551 0.067
Li 0.150 0.675 0.283
Li 0.835 0.236 0.545
Li 0.424 0.240 0.132
Li 0.749 0.889 0.089
Li 0.492 0.434 0.416
Li 0.755 0.912 0.154
Li 0.817 0.991 0.260
Li 0.113 0.612 0.196
Li 0.133 0.632 0.239
Li 0.462 0.293 0.218
Li 0.178 0.835 0.480
Zr 0.967 0.446 0.870
Zr 0.289 0.089 0.828
Zr 0.825 0.046 0.348
Zr 0.815 0.021 0.307
Ti 0.629 0.767 0.849
Ti 0.153 0.700 0.328
Li has 12 neighbours at 3.01–3.28 Å; Zr has 9 or 10 neighbours at 2.96–3.22 Å; Ti has 12 neighbours at 2.96–3.11 Å.

The relaxation of S33 on the coarser k-mesh, printed by the script:
step   energy/eV  volume/Å³  force/(eV/Å)  pressure/GPa  cycles
   1  -287.92495    940.582        0.2004         0.157      26
   2   -287.9504    959.518        0.2065        -0.207      23
   3  -287.98249    960.606        0.0378        -0.175      18
   4  -287.97774    953.533        0.1021        -0.051      19
   5  -287.98753    956.942        0.0252        -0.143      22

VASP's OSZICAR for S33, on the final 12×12×1 k-mesh:
       N       E                     dE             d eps       ncg     rms          rms(c)
DAV:   1    -0.315604449135E+03   -0.31560E+03   -0.47931E+01 31320   0.191E+01    0.208E+01
DAV:   2    -0.400717511131E+03   -0.85113E+02   -0.18278E+02 35888   0.210E+01    0.629E+01
DAV:   3    -0.291293748211E+03    0.10942E+03   -0.11272E+02 35244   0.561E+01    0.217E+01
DAV:   4    -0.293125443200E+03   -0.18317E+01   -0.46639E+01 37456   0.253E+01    0.123E+01
DAV:   5    -0.288999578806E+03    0.41259E+01   -0.22653E+01 34384   0.110E+01    0.891E+00
DAV:   6    -0.288313104354E+03    0.68647E+00   -0.81793E+00 35736   0.106E+01    0.404E+00
DAV:   7    -0.288197222843E+03    0.11588E+00   -0.98046E-01 37904   0.343E+00    0.224E+00
DAV:   8    -0.288181066822E+03    0.16156E-01   -0.72306E-01 36480   0.297E+00    0.151E+00
DAV:   9    -0.288166911502E+03    0.14155E-01   -0.20338E-01 36448   0.113E+00    0.943E-01
DAV:  10    -0.288175471341E+03   -0.85598E-02   -0.12888E-01 36464   0.811E-01    0.942E-01
DAV:  11    -0.288160271436E+03    0.15200E-01   -0.85618E-02 35440   0.534E-01    0.568E-01
DAV:  12    -0.288158731714E+03    0.15397E-02   -0.34577E-02 33552   0.649E-01    0.307E-01
DAV:  13    -0.288158456796E+03    0.27492E-03   -0.94157E-03 30800   0.194E-01    0.203E-01
DAV:  14    -0.288158796980E+03   -0.34018E-03   -0.45963E-03 31400   0.145E-01    0.176E-01
DAV:  15    -0.288158180164E+03    0.61682E-03   -0.18355E-03 32936   0.133E-01    0.681E-02
DAV:  16    -0.288158158779E+03    0.21385E-04   -0.46071E-04 32032   0.861E-02    0.294E-02
DAV:  17    -0.288158107726E+03    0.51054E-04   -0.81267E-05 28672   0.416E-02    0.198E-02
DAV:  18    -0.288158039085E+03    0.68641E-04   -0.17612E-05 16872   0.252E-02    0.819E-03
DAV:  19    -0.288158001208E+03    0.37876E-04   -0.71038E-06 16408   0.213E-02    0.286E-03
DAV:  20    -0.288157991768E+03    0.94401E-05   -0.32795E-06 15880   0.189E-02
   1 F= -.28815799E+03 E0= -.28810052E+03  d E =-.114936E+00

S3, as DFT relaxed it:
P1; a 3.075, b 5.831, c 54.770, α 91.4, β 90.7, γ 104.5
Li 0.199 0.721 0.165
Li 0.531 0.439 0.295
Li 0.965 0.460 0.734
Li 0.878 0.954 0.290
Li 0.793 0.051 0.943
Li 0.311 0.151 0.770
Li 0.969 0.299 0.419
Li 0.461 0.367 0.907
Li 0.200 0.061 0.468
Li 0.408 0.276 0.986
Li 0.720 0.009 0.647
Li 0.912 0.188 0.159
Li 0.659 0.735 0.072
Li 0.344 0.231 0.692
Li 0.838 0.143 0.864
Li 0.934 0.375 0.813
Li 0.188 0.647 0.249
Li 0.252 0.994 0.382
Li 0.036 0.504 0.029
Li 0.574 0.499 0.122
Li 0.852 0.941 0.208
Li 0.516 0.175 0.249
Li 0.605 0.525 0.377
Li 0.900 0.217 0.339
Li 0.073 0.590 0.950
Li 0.602 0.688 0.777
Li 0.551 0.790 0.426
Li 0.174 0.829 0.900
Li 0.860 0.515 0.465
Li 0.688 0.811 0.993
Li 0.427 0.458 0.642
Li 0.682 0.919 0.727
Li 0.943 0.272 0.079
Li 0.059 0.696 0.683
Li 0.551 0.607 0.856
Li 0.214 0.915 0.820
Li 0.534 0.421 0.202
Li 0.233 0.742 0.334
Li 0.315 0.039 0.036
Li 0.289 0.967 0.116
Zr 0.833 0.300 0.518
Zr 0.802 0.232 0.593
Zr 0.553 0.770 0.510
Zr 0.076 0.764 0.601
Ti 0.173 0.987 0.552
Ti 0.459 0.546 0.559
Li has 10 to 13 neighbours at 2.89–3.44 Å; Zr has 8 or 9 neighbours at 2.98–3.12 Å; Ti has 12 neighbours at 2.95–3.16 Å.

The relaxation of S3 on the coarser k-mesh, printed by the script:
step   energy/eV  volume/Å³  force/(eV/Å)  pressure/GPa  cycles
   1  -288.12448    936.854         0.173         0.178      46
   2  -288.13942    955.703        0.1586        -0.198      19
   3  -288.15132    955.727         0.054        -0.176      15
   4  -288.15696    951.573        0.0568         -0.09      16
   5   -288.1565    950.257        0.0274         -0.08      16

VASP's OSZICAR for S3, on the final 11×6×1 k-mesh:
       N       E                     dE             d eps       ncg     rms          rms(c)
DAV:   1    -0.601130056463E+03   -0.60113E+03   -0.22156E+02 16864   0.736E+01    0.463E+01
DAV:   2    -0.327669050096E+03    0.27346E+03   -0.16581E+02 15592   0.230E+01    0.503E+01
DAV:   3    -0.337692455887E+03   -0.10023E+02   -0.39849E+02 17192   0.121E+02    0.258E+01
DAV:   4    -0.297623621132E+03    0.40069E+02   -0.57495E+01 17168   0.162E+01    0.227E+01
DAV:   5    -0.291566988966E+03    0.60566E+01   -0.50645E+01 16720   0.348E+01    0.136E+01
DAV:   6    -0.289912455088E+03    0.16545E+01   -0.14689E+01 17464   0.121E+01    0.755E+00
DAV:   7    -0.289667988449E+03    0.24447E+00   -0.63173E+00 17240   0.654E+00    0.723E+00
DAV:   8    -0.288987070326E+03    0.68092E+00   -0.18308E+00 16016   0.299E+00    0.588E+00
DAV:   9    -0.288920717292E+03    0.66353E-01   -0.74986E-01 16648   0.357E+00    0.393E+00
DAV:  10    -0.288370226862E+03    0.55049E+00   -0.11847E+00 17536   0.203E+00    0.164E+00
DAV:  11    -0.288340069603E+03    0.30157E-01   -0.19881E-01 16992   0.136E+00    0.800E-01
DAV:  12    -0.288342718504E+03   -0.26489E-02   -0.30892E-02 16757   0.730E-01    0.566E-01
DAV:  13    -0.288332914934E+03    0.98036E-02   -0.45579E-02 16536   0.481E-01    0.170E-01
DAV:  14    -0.288334548640E+03   -0.16337E-02   -0.50227E-03 15581   0.233E-01    0.142E-01
DAV:  15    -0.288334324709E+03    0.22393E-03   -0.21264E-03 15248   0.194E-01    0.682E-02
DAV:  16    -0.288334434631E+03   -0.10992E-03   -0.52673E-04 15416   0.131E-01    0.604E-02
DAV:  17    -0.288334395073E+03    0.39557E-04   -0.16444E-04 13784   0.943E-02    0.224E-02
DAV:  18    -0.288334370183E+03    0.24890E-04   -0.62246E-05  9066   0.451E-02    0.137E-02
DAV:  19    -0.288334370315E+03   -0.13169E-06   -0.37826E-05  8616   0.449E-02
   1 F= -.28833437E+03 E0= -.28826954E+03  d E =-.129654E+00

S8, as DFT relaxed it:
P1; a 3.052, b 5.883, c 54.919, α 89.6, β 88.9, γ 75.6
Li 0.057 0.092 0.821
Li 0.682 0.936 0.695
Li 0.921 0.083 0.258
Li 0.125 0.429 0.693
Li 0.243 0.474 0.080
Li 0.667 0.595 0.253
Li 0.403 0.712 0.567
Li 0.543 0.958 0.086
Li 0.088 0.493 0.523
Li 0.615 0.711 0.040
Li 0.643 0.595 0.345
Li 0.425 0.311 0.864
Li 0.179 0.735 0.950
Li 0.525 0.851 0.298
Li 0.148 0.727 0.128
Li 0.067 0.817 0.210
Li 0.026 0.176 0.740
Li 0.107 0.421 0.606
Li 0.552 0.963 0.993
Li 0.801 0.524 0.907
Li 0.768 0.622 0.827
Li 0.385 0.656 0.736
Li 0.699 0.936 0.608
Li 0.396 0.687 0.650
Li 0.404 0.398 0.784
Li 0.337 0.289 0.214
Li 0.756 0.194 0.562
Li 0.859 0.258 0.124
Li 0.402 0.954 0.519
Li 0.918 0.180 0.040
Li 0.914 0.066 0.341
Li 0.139 0.842 0.870
Li 0.897 0.267 0.955
Li 0.261 0.372 0.299
Li 0.474 0.032 0.166
Li 0.735 0.508 0.172
Li 0.704 0.874 0.779
Li 0.890 0.187 0.651
Li 0.258 0.480 0.999
Li 0.527 0.050 0.913
Zr 0.759 0.260 0.477
Zr 0.011 0.815 0.394
Zr 0.034 0.734 0.470
Zr 0.283 0.290 0.388
Ti 0.381 0.050 0.435
Ti 0.662 0.500 0.429
Li has 11 to 13 neighbours at 2.89–3.52 Å; Zr has 8 or 9 neighbours at 2.94–3.13 Å; Ti has 12 neighbours at 2.94–3.16 Å.

The relaxation of S8 on the coarser k-mesh, printed by the script:
step   energy/eV  volume/Å³  force/(eV/Å)  pressure/GPa  cycles
   1  -288.05887    939.097        0.1611         0.171      20
   2  -288.07365    957.994        0.1497        -0.203      18
   3  -288.08482    957.371        0.0436        -0.188      15
   4  -288.08094    952.597        0.0978        -0.081      17
   5  -288.08673    954.859        0.0331        -0.139      16

VASP's OSZICAR for S8, on the final 11×6×1 k-mesh:
       N       E                     dE             d eps       ncg     rms          rms(c)
DAV:   1    -0.568358802704E+03   -0.56836E+03   -0.19651E+02 16144   0.651E+01    0.437E+01
DAV:   2    -0.331493267759E+03    0.23687E+03   -0.19197E+02 16392   0.229E+01    0.541E+01
DAV:   3    -0.331563452242E+03   -0.70184E-01   -0.32707E+02 16680   0.117E+02    0.260E+01
DAV:   4    -0.295141481817E+03    0.36422E+02   -0.74848E+01 16424   0.155E+01    0.177E+01
DAV:   5    -0.289736628937E+03    0.54049E+01   -0.39729E+01 16544   0.237E+01    0.100E+01
DAV:   6    -0.289688191364E+03    0.48438E-01   -0.12061E+01 17648   0.121E+01    0.651E+00
DAV:   7    -0.289230997551E+03    0.45719E+00   -0.21999E+00 17064   0.775E+00    0.636E+00
DAV:   8    -0.288831028123E+03    0.39997E+00   -0.59249E-01 16192   0.430E+00    0.377E+00
DAV:   9    -0.288426922669E+03    0.40411E+00   -0.10111E+00 17709   0.235E+00    0.212E+00
DAV:  10    -0.288307305132E+03    0.11962E+00   -0.28288E-01 16488   0.162E+00    0.100E+00
DAV:  11    -0.288302060552E+03    0.52446E-02   -0.83961E-02 16970   0.807E-01    0.704E-01
DAV:  12    -0.288302794384E+03   -0.73383E-03   -0.27926E-02 16632   0.903E-01    0.615E-01
DAV:  13    -0.288290734379E+03    0.12060E-01   -0.53639E-02 16408   0.761E-01    0.261E-01
DAV:  14    -0.288292191169E+03   -0.14568E-02   -0.68625E-03 16184   0.524E-01    0.208E-01
DAV:  15    -0.288291274922E+03    0.91625E-03   -0.15621E-03 14800   0.234E-01    0.630E-02
DAV:  16    -0.288291253492E+03    0.21430E-04   -0.91030E-04 15152   0.100E-01    0.582E-02
DAV:  17    -0.288291281171E+03   -0.27679E-04   -0.29822E-04 14952   0.108E-01    0.325E-02
DAV:  18    -0.288291284867E+03   -0.36963E-05   -0.10973E-04 12712   0.449E-02
   1 F= -.28829128E+03 E0= -.28822880E+03  d E =-.124964E+00

S30, as DFT relaxed it:
Amm2; a 4.331, b 4.315, c 101.605, α 90.0, β 90.0, γ 90.0
Li 2b 0.500 0.000 0.324
Li 2a 0.000 0.500 0.018
Li 2a 0.000 0.000 0.475
Li 2b 0.500 0.500 0.083
Li 2a 0.000 0.000 0.345
Li 2a 0.000 0.500 0.234
Li 2b 0.500 0.000 0.496
Li 2a 0.000 0.500 0.104
Li 2b 0.500 0.000 0.410
Li 2b 0.500 0.500 0.169
Li 2a 0.000 0.500 0.061
Li 2b 0.500 0.500 0.040
Li 2b 0.500 0.000 0.453
Li 2a 0.000 0.000 0.431
Li 2b 0.500 0.500 0.126
Li 2a 0.000 0.500 0.147
Li 2a 0.000 0.000 0.388
Li 2b 0.500 0.000 0.366
Li 2a 0.000 0.000 0.212
Li 2a 0.000 0.500 0.191
Li 2a 0.000 0.500 0.323
Li 2b 0.500 0.000 0.018
Li 2b 0.500 0.500 0.475
Li 2a 0.000 0.000 0.083
Li 2b 0.500 0.500 0.345
Li 2b 0.500 0.000 0.233
Li 2a 0.000 0.500 0.496
Li 2b 0.500 0.000 0.104
Li 2a 0.000 0.500 0.410
Li 2a 0.000 0.000 0.169
Li 2b 0.500 0.000 0.061
Li 2a 0.000 0.000 0.040
Li 2a 0.000 0.500 0.453
Li 2b 0.500 0.500 0.431
Li 2a 0.000 0.000 0.126
Li 2b 0.500 0.000 0.147
Li 2b 0.500 0.500 0.388
Li 2a 0.000 0.500 0.366
Li 2b 0.500 0.500 0.212
Li 2b 0.500 0.000 0.191
Zr 2a 0.000 0.500 0.280
Zr 2a 0.000 0.000 0.258
Zr 2b 0.500 0.500 0.300
Zr 2b 0.500 0.500 0.258
Ti 2a 0.000 0.000 0.299
Ti 2b 0.500 0.000 0.280
Li has 12 neighbours at 3.05–3.32 Å; Zr has 8 or 12 neighbours at 2.94–3.07 Å; Ti has 8 or 12 neighbours at 2.93–3.07 Å.

The relaxation of S30 on the coarser k-mesh, printed by the script:
step   energy/eV  volume/Å³  force/(eV/Å)  pressure/GPa  cycles
   1  -288.31179    933.713        0.2837         0.113      22
   2   -288.3299     952.13        0.2754        -0.248      16
   3  -288.34483    949.403        0.0191        -0.091      16

VASP's OSZICAR for S30, on the final 8×8×1 k-mesh:
DAV:  29    -0.319767876831E+03    0.47964E-01   -0.13526E-02 13028   0.400E-01    0.229E+01
DAV:  30    -0.320471380540E+03   -0.70350E+00   -0.11346E-02 12500   0.303E-01    0.236E+01
DAV:  31    -0.316018833167E+03    0.44525E+01   -0.42548E-01 12236   0.767E-01    0.211E+01
DAV:  32    -0.308666702605E+03    0.73521E+01   -0.40091E-01 11820   0.151E+00    0.204E+01
DAV:  33    -0.301636811573E+03    0.70299E+01   -0.14567E+00 12692   0.123E+00    0.180E+01
DAV:  34    -0.300059351978E+03    0.15775E+01   -0.30029E-01 10900   0.104E+00    0.167E+01
DAV:  35    -0.297286396379E+03    0.27730E+01   -0.55070E-01 12036   0.903E-01    0.153E+01
DAV:  36    -0.298731492280E+03   -0.14451E+01   -0.12534E-01 10604   0.623E-01    0.158E+01
DAV:  37    -0.298166824493E+03    0.56467E+00   -0.18054E-02 13108   0.436E-01    0.158E+01
DAV:  38    -0.292899401289E+03    0.52674E+01   -0.32545E+00 10804   0.209E+00    0.134E+01
DAV:  39    -0.292049353977E+03    0.85005E+00   -0.53176E-01 11556   0.149E+00    0.124E+01
DAV:  40    -0.292162172503E+03   -0.11282E+00   -0.33939E-02 11148   0.646E-01    0.124E+01
DAV:  41    -0.292627963694E+03   -0.46579E+00   -0.66147E-02 12132   0.585E-01    0.130E+01
DAV:  42    -0.290171743286E+03    0.24562E+01   -0.10988E+00 11908   0.122E+00    0.112E+01
DAV:  43    -0.288854344659E+03    0.13174E+01   -0.14236E+00 11932   0.174E+00    0.891E+00
DAV:  44    -0.288787322921E+03    0.67022E-01   -0.83093E-02 11764   0.101E+00    0.867E+00
DAV:  45    -0.288575726287E+03    0.21160E+00   -0.15351E-01 13036   0.697E-01    0.753E+00
DAV:  46    -0.288521299032E+03    0.54427E-01   -0.36963E-02 12252   0.708E-01    0.724E+00
DAV:  47    -0.288324802174E+03    0.19650E+00   -0.27574E-01 12300   0.159E+00    0.605E+00
DAV:  48    -0.288294110489E+03    0.30692E-01   -0.32802E-01 12332   0.181E+00    0.532E+00
DAV:  49    -0.288305494815E+03   -0.11384E-01   -0.98842E-02 11868   0.687E-01    0.526E+00
DAV:  50    -0.288282393718E+03    0.23101E-01   -0.42066E-02 12724   0.782E-01    0.491E+00
DAV:  51    -0.288295398154E+03   -0.13004E-01   -0.17814E-02 12500   0.509E-01    0.460E+00
DAV:  52    -0.288341666047E+03   -0.46268E-01   -0.84719E-02 12284   0.903E-01    0.431E+00
DAV:  53    -0.288315788048E+03    0.25878E-01   -0.41147E-02 11708   0.537E-01    0.393E+00
DAV:  54    -0.288330045060E+03   -0.14257E-01   -0.36678E-02 13188   0.443E-01    0.346E+00
DAV:  55    -0.288330441299E+03   -0.39624E-03   -0.28005E-03 10132   0.173E-01    0.347E+00
DAV:  56    -0.288328340070E+03    0.21012E-02   -0.33612E-03 12516   0.188E-01    0.332E+00
DAV:  57    -0.288270996682E+03    0.57343E-01   -0.39138E-02 11740   0.930E-01    0.291E+00
DAV:  58    -0.288247314227E+03    0.23682E-01   -0.15741E-02 11916   0.343E-01    0.265E+00
DAV:  59    -0.288212747070E+03    0.34567E-01   -0.43531E-02 11772   0.598E-01    0.208E+00
DAV:  60    -0.288206134766E+03    0.66123E-02   -0.13938E-02 12972   0.380E-01    0.184E+00
DAV:  61    -0.288215645306E+03   -0.95105E-02   -0.11164E-02 12180   0.193E-01    0.180E+00
DAV:  62    -0.288223693557E+03   -0.80483E-02   -0.33081E-03 11796   0.200E-01    0.191E+00
DAV:  63    -0.288226438320E+03   -0.27448E-02   -0.85961E-04 11820   0.107E-01    0.192E+00
DAV:  64    -0.288226920298E+03   -0.48198E-03   -0.21196E-03 11020   0.137E-01    0.197E+00
DAV:  65    -0.288224672382E+03    0.22479E-02   -0.19454E-03 12012   0.116E-01    0.194E+00
DAV:  66    -0.288217168346E+03    0.75040E-02   -0.45041E-03 11052   0.135E-01    0.193E+00
DAV:  67    -0.288208774507E+03    0.83938E-02   -0.42223E-03 12292   0.222E-01    0.177E+00
DAV:  68    -0.288208337496E+03    0.43701E-03   -0.50000E-04 12308   0.948E-02    0.176E+00
DAV:  69    -0.288214382868E+03   -0.60454E-02   -0.39198E-03 11020   0.985E-02    0.180E+00
DAV:  70    -0.288214992977E+03   -0.61011E-03   -0.24952E-04 11124   0.600E-02    0.180E+00
DAV:  71    -0.288214917879E+03    0.75097E-04   -0.95366E-06  6108   0.213E-02    0.179E+00
DAV:  72    -0.288214141742E+03    0.77614E-03   -0.16197E-03 10692   0.123E-01    0.174E+00
DAV:  73    -0.288213621579E+03    0.52016E-03   -0.28738E-04 11396   0.596E-02    0.169E+00
DAV:  74    -0.288210298853E+03    0.33227E-02   -0.49455E-04 11156   0.790E-02    0.160E+00
DAV:  75    -0.288208737130E+03    0.15617E-02   -0.11010E-04 10164   0.425E-02    0.157E+00
DAV:  76    -0.288207944611E+03    0.79252E-03   -0.15642E-05  5428   0.292E-02    0.155E+00
DAV:  77    -0.288199004339E+03    0.89403E-02   -0.76134E-03 11196   0.143E-01    0.147E+00
DAV:  78    -0.288200298958E+03   -0.12946E-02   -0.52231E-04 10972   0.930E-02    0.144E+00
DAV:  79    -0.288202617387E+03   -0.23184E-02   -0.69092E-04 10444   0.632E-02    0.144E+00
DAV:  80    -0.288198004446E+03    0.46129E-02   -0.82058E-04 11524   0.113E-01    0.129E+00
DAV:  81    -0.288193754735E+03    0.42497E-02   -0.99571E-04 12668   0.126E-01    0.114E+00
DAV:  82    -0.288176412166E+03    0.17343E-01   -0.52557E-02 11684   0.839E-01    0.250E-01
DAV:  83    -0.288176395998E+03    0.16168E-04   -0.42859E-03 12516   0.341E-01    0.212E-01
DAV:  84    -0.288176254301E+03    0.14170E-03   -0.25605E-04 11660   0.771E-02    0.170E-01
DAV:  85    -0.288175897133E+03    0.35717E-03   -0.22505E-04 10508   0.505E-02    0.139E-01
DAV:  86    -0.288176021768E+03   -0.12464E-03   -0.23270E-04 10164   0.516E-02    0.692E-02
DAV:  87    -0.288176016599E+03    0.51693E-05   -0.12136E-04 10708   0.423E-02
   1 F= -.28817602E+03 E0= -.28810927E+03  d E =-.133495E+00

S56, as DFT relaxed it:
P1; a 3.034, b 5.244, c 61.807, α 89.4, β 89.9, γ 77.2
Li 0.545 0.799 0.935
Li 0.386 0.505 0.304
Li 0.570 0.590 0.784
Li 0.970 0.902 0.893
Li 0.676 0.757 0.174
Li 0.246 0.355 0.915
Li 0.459 0.759 0.697
Li 0.821 0.589 0.261
Li 0.616 0.380 0.632
Li 0.128 0.512 0.827
Li 0.251 0.671 0.218
Li 0.660 0.966 0.326
Li 0.484 0.549 0.545
Li 0.773 0.808 0.414
Li 0.047 0.466 0.589
Li 0.917 0.636 0.501
Li 0.214 0.888 0.370
Li 0.396 0.309 0.152
Li 0.628 0.179 0.479
Li 0.019 0.674 0.740
Li 0.825 0.237 0.957
Li 0.104 0.048 0.283
Li 0.287 0.132 0.762
Li 0.687 0.441 0.871
Li 0.408 0.977 0.849
Li 0.064 0.267 0.436
Li 0.173 0.298 0.676
Li 0.538 0.131 0.239
Li 0.895 0.839 0.654
Li 0.851 0.050 0.805
Li 0.972 0.214 0.195
Li 0.939 0.428 0.348
Li 0.768 0.007 0.567
Li 0.818 0.431 0.110
Li 0.332 0.922 0.610
Li 0.200 0.092 0.523
Li 0.499 0.349 0.392
Li 0.097 0.868 0.132
Li 0.343 0.724 0.458
Li 0.730 0.217 0.719
Zr 0.403 0.176 0.004
Zr 0.536 0.962 0.085
Zr 0.109 0.705 0.982
Zr 0.242 0.491 0.063
Ti 0.663 0.639 0.022
Ti 0.983 0.028 0.044
Li has 11 or 12 neighbours at 2.94–3.36 Å; Zr has 8 or 10 neighbours at 2.89–3.19 Å; Ti has 11 neighbours at 2.81–3.15 Å.

The relaxation of S56 on the coarser k-mesh, printed by the script:
step   energy/eV  volume/Å³  force/(eV/Å)  pressure/GPa  cycles
   1  -288.00073    935.563        0.1935         0.165      91
   2  -288.02154    954.393        0.1928        -0.217      19
   3  -288.05934     955.35        0.1348        -0.225      15
   4  -288.07849    953.514        0.0363        -0.176      14
   5  -288.08593    951.274        0.1244        -0.113      15
   6  -288.18831    951.275        0.1213        -0.129      31
   7  -288.15502    932.364        0.1154          0.24      14
   8  -288.23845    953.229        0.0906        -0.123      18
   9  -288.25612    954.335        0.0364        -0.107      16
  10  -288.25919    957.088        0.0501        -0.129      16
  11   -288.2675    960.279        0.0409        -0.175      17
  12  -288.27608    959.582        0.0683        -0.159      16
  13   -288.3073    957.522        0.0736        -0.103      14
  14  -288.31262     956.23        0.1591        -0.077      18
  15  -288.32944    956.261        0.0707        -0.096      14
  16  -288.28023    956.364        0.4038         -0.13      17
  17  -288.34143    958.062        0.0697        -0.118      16
  18  -288.34317    959.387        0.0429         -0.16      16
  19  -288.34578    959.548        0.0378        -0.142      16
  20   -288.3386    959.335        0.0651        -0.118      17
  21  -288.34666    958.821        0.0311        -0.134      17

VASP's OSZICAR for S56, on the final 11×7×1 k-mesh:
       N       E                     dE             d eps       ncg     rms          rms(c)
DAV:   1    -0.741198944895E+03   -0.74120E+03   -0.16153E+03 20472   0.727E+01    0.865E+01
DAV:   2    -0.570855185397E+03    0.17034E+03   -0.20552E+03 20706   0.190E+02    0.683E+01
DAV:   3    -0.360385842723E+03    0.21047E+03   -0.87841E+02 21168   0.144E+02    0.376E+01
DAV:   4    -0.292676766042E+03    0.67709E+02   -0.22498E+02 19428   0.328E+01    0.201E+01
DAV:   5    -0.286495297753E+03    0.61815E+01   -0.15630E+02 18660   0.268E+01    0.176E+01
DAV:   6    -0.293786614336E+03   -0.72913E+01   -0.24673E+01 20220   0.184E+01    0.155E+01
DAV:   7    -0.292532438997E+03    0.12542E+01   -0.26192E+01 18864   0.176E+01    0.150E+01
DAV:   8    -0.289264275429E+03    0.32682E+01   -0.14459E+01 20736   0.123E+01    0.895E+00
DAV:   9    -0.289188072468E+03    0.76203E-01   -0.12055E+01 18792   0.163E+01    0.846E+00
DAV:  10    -0.288199847699E+03    0.98822E+00   -0.19312E+00 20340   0.587E+00    0.299E+00
DAV:  11    -0.288194417002E+03    0.54307E-02   -0.10678E+00 19584   0.212E+00    0.177E+00
DAV:  12    -0.288182297344E+03    0.12120E-01   -0.53328E-01 19788   0.151E+00    0.122E+00
DAV:  13    -0.288145277018E+03    0.37020E-01   -0.17370E-01 20520   0.112E+00    0.538E-01
DAV:  14    -0.288141940145E+03    0.33369E-02   -0.28002E-02 20184   0.536E-01    0.305E-01
DAV:  15    -0.288138835864E+03    0.31043E-02   -0.58081E-03 18948   0.363E-01    0.169E-01
DAV:  16    -0.288138359836E+03    0.47603E-03   -0.49341E-03 18420   0.199E-01    0.145E-01
DAV:  17    -0.288137679331E+03    0.68050E-03   -0.36598E-03 17964   0.128E-01    0.711E-02
DAV:  18    -0.288137498942E+03    0.18039E-03   -0.32225E-04 18696   0.769E-02    0.243E-02
DAV:  19    -0.288137486969E+03    0.11973E-04   -0.73917E-05 14436   0.362E-02
   1 F= -.28813749E+03 E0= -.28807509E+03  d E =-.124785E+00

ZrTi2, as DFT relaxed it:
P6/mmm; a 4.709, b 4.709, c 3.006, α 90.0, β 90.0, γ 120.0
Zr 1a 0.000 0.000 0.000
Ti 2d 0.667 0.333 0.500
Zr has 14 neighbours at 3.01–3.11 Å; Ti has 11 neighbours at 2.72–3.11 Å.

The relaxation of ZrTi2 on the coarser k-mesh, printed by the script:
step  energy/eV  volume/Å³  force/(eV/Å)  pressure/GPa  cycles
   1  -53.98653     58.691             0        -1.776       9
   2   -53.9922     57.517             0         0.378      11
   3  -53.99252     57.718             0        -0.009      14

VASP's OSZICAR for ZrTi2, on the final 11×8×8 k-mesh:
       N       E                     dE             d eps       ncg     rms          rms(c)
DAV:   1    -0.540359726121E+02   -0.54036E+02   -0.14470E+00  5376   0.104E+01    0.101E+00
DAV:   2    -0.540273904535E+02    0.85822E-02   -0.14443E-01  6560   0.280E+00    0.854E-01
DAV:   3    -0.540167869374E+02    0.10604E-01   -0.44758E-02  7240   0.210E+00    0.403E-01
DAV:   4    -0.540152012177E+02    0.15857E-02   -0.15100E-02  5456   0.713E-01    0.863E-02
DAV:   5    -0.540152725581E+02   -0.71340E-04   -0.86789E-04  6072   0.303E-01    0.487E-02
DAV:   6    -0.540152925266E+02   -0.19968E-04   -0.95828E-05  6656   0.101E-01    0.117E-02
DAV:   7    -0.540152774037E+02    0.15123E-04   -0.94590E-06  6304   0.328E-02    0.552E-03
DAV:   8    -0.540152751766E+02    0.22271E-05   -0.29905E-06  4224   0.139E-02    0.114E-03
DAV:   9    -0.540152766528E+02   -0.14763E-05   -0.18071E-07  3328   0.663E-03    0.467E-04
DAV:  10    -0.540152779558E+02   -0.13030E-05   -0.94997E-08  3192   0.673E-03    0.123E-04
DAV:  11    -0.540152780981E+02   -0.14224E-06   -0.59550E-08  3296   0.460E-03
   1 F= -.54015278E+02 E0= -.54007162E+02  d E =-.162313E-01

ZrTi, as DFT relaxed it:
Amm2; a 4.791, b 15.922, c 5.309, α 90.0, β 90.0, γ 90.0
Zr 4d 0.000 0.312 0.281
Zr 4e 0.500 0.306 0.662
Zr 2b 0.500 0.000 0.127
Ti 4d 0.000 0.407 0.810
Ti 2a 0.000 0.000 0.780
Ti 4e 0.500 0.409 0.127
Zr has 12 neighbours at 2.92–3.48 Å; Ti has 12 neighbours at 2.90–3.48 Å.

The relaxation of ZrTi on the coarser k-mesh, printed by the script:
step   energy/eV  volume/Å³  force/(eV/Å)  pressure/GPa  cycles
   1  -195.70483    206.393        0.2915        -2.124      22
   2  -195.76961    202.112        0.0437         0.169      19
   3  -195.76971    202.277        0.0389          0.08      17
   4  -195.77125    202.483         0.009        -0.033      17

VASP's OSZICAR for ZrTi, on the final 7×7×4 k-mesh:
       N       E                     dE             d eps       ncg     rms          rms(c)
DAV:   1    -0.195966973312E+03   -0.19597E+03   -0.72183E+00 13784   0.201E+01    0.326E+00
DAV:   2    -0.196376857372E+03   -0.40988E+00   -0.47701E+00 15952   0.192E+01    0.563E+00
DAV:   3    -0.195713239315E+03    0.66362E+00   -0.19997E+00 16112   0.119E+01    0.134E+00
DAV:   4    -0.195786489292E+03   -0.73250E-01   -0.56485E-01 16680   0.533E+00    0.857E-01
DAV:   5    -0.195790995399E+03   -0.45061E-02   -0.18589E-01 15232   0.373E+00    0.609E-01
DAV:   6    -0.195788867846E+03    0.21276E-02   -0.43915E-02 15568   0.190E+00    0.414E-01
DAV:   7    -0.195787449470E+03    0.14184E-02   -0.15693E-02 15744   0.121E+00    0.138E-01
DAV:   8    -0.195787961457E+03   -0.51199E-03   -0.58652E-03 17032   0.559E-01    0.679E-02
DAV:   9    -0.195788069808E+03   -0.10835E-03   -0.18082E-03 15824   0.302E-01    0.587E-02
DAV:  10    -0.195788048831E+03    0.20977E-04   -0.82135E-04 15016   0.207E-01    0.112E-02
DAV:  11    -0.195788062591E+03   -0.13760E-04   -0.34312E-04 14400   0.105E-01    0.988E-03
DAV:  12    -0.195788072333E+03   -0.97426E-05   -0.14817E-04  9688   0.740E-02    0.213E-03
DAV:  13    -0.195788085632E+03   -0.13299E-04   -0.71942E-05  9288   0.460E-02    0.111E-03
DAV:  14    -0.195788092643E+03   -0.70106E-05   -0.35829E-05  8664   0.349E-02    0.565E-04
DAV:  15    -0.195788094938E+03   -0.22948E-05   -0.18353E-05  8280   0.238E-02
   1 F= -.19578809E+03 E0= -.19576910E+03  d E =-.379961E-01

Zr4Ti3, as DFT relaxed it:
P63/m; a 8.286, b 8.286, c 4.870, α 90.0, β 90.0, γ 120.0
Zr 6h 0.091 0.639 0.250
Zr 2d 0.667 0.333 0.250
Ti 6h 0.217 0.039 0.250
Zr has 12 neighbours at 2.94–3.40 Å; Ti has 12 neighbours at 2.88–3.40 Å.

The relaxation of Zr4Ti3 on the coarser k-mesh, printed by the script:
step   energy/eV  volume/Å³  force/(eV/Å)  pressure/GPa  cycles
   1  -283.38371    294.405        0.1891         -1.75      19
   2  -283.44535    289.122        0.0366         0.229      17
   3  -283.44613    289.591        0.0082         0.034      15

VASP's OSZICAR for Zr4Ti3, on the final 7×5×5 k-mesh:
       N       E                     dE             d eps       ncg     rms          rms(c)
DAV:   1    -0.283565166308E+03   -0.28357E+03   -0.99023E+00  6592   0.193E+01    0.294E+00
DAV:   2    -0.283599704580E+03   -0.34538E-01   -0.15435E+00  7200   0.102E+01    0.225E+00
DAV:   3    -0.283467776575E+03    0.13193E+00   -0.56825E-01  7536   0.575E+00    0.110E+00
DAV:   4    -0.283477970096E+03   -0.10194E-01   -0.26054E-01  7208   0.245E+00    0.332E-01
DAV:   5    -0.283482067204E+03   -0.40971E-02   -0.60611E-02  7248   0.174E+00    0.141E-01
DAV:   6    -0.283484035229E+03   -0.19680E-02   -0.21965E-02  7736   0.657E-01    0.771E-02
DAV:   7    -0.283484748814E+03   -0.71359E-03   -0.10743E-02  7392   0.464E-01    0.190E-02
DAV:   8    -0.283485307028E+03   -0.55821E-03   -0.54557E-03  5608   0.246E-01    0.748E-03
DAV:   9    -0.283485603240E+03   -0.29621E-03   -0.27832E-03  4960   0.204E-01    0.508E-03
DAV:  10    -0.283485763879E+03   -0.16064E-03   -0.14598E-03  4856   0.124E-01    0.286E-03
DAV:  11    -0.283485849531E+03   -0.85651E-04   -0.76771E-04  4504   0.109E-01    0.106E-03
DAV:  12    -0.283485890528E+03   -0.40997E-04   -0.40882E-04  4192   0.669E-02    0.123E-03
DAV:  13    -0.283485912808E+03   -0.22280E-04   -0.21700E-04  4120   0.583E-02    0.606E-04
DAV:  14    -0.283485924776E+03   -0.11968E-04   -0.11696E-04  4048   0.395E-02    0.672E-04
DAV:  15    -0.283485931501E+03   -0.67246E-05   -0.63491E-05  3968   0.344E-02    0.396E-04
DAV:  16    -0.283485934360E+03   -0.28591E-05   -0.34288E-05  3776   0.241E-02
   1 F= -.28348593E+03 E0= -.28345225E+03  d E =-.673720E-01

Zr3Ti13, as DFT relaxed it:
Amm2; a 6.018, b 9.472, c 10.301, α 90.0, β 90.0, γ 90.0
Zr 4c 0.245 0.500 0.467
Zr 2b 0.500 0.500 0.205
Ti 8f 0.245 0.745 0.789
Ti 4c 0.249 0.500 0.954
Ti 4e 0.500 0.745 0.037
Ti 2b 0.500 0.500 0.715
Ti 2a 0.000 0.500 0.207
Ti 4d 0.000 0.740 0.044
Ti 2a 0.000 0.500 0.715
Zr has 12 neighbours at 2.90–3.10 Å; Ti has 12 neighbours at 2.82–3.07 Å.

The relaxation of Zr3Ti13 on the coarser k-mesh, printed by the script:
step   energy/eV  volume/Å³  force/(eV/Å)  pressure/GPa  cycles
   1  -265.79946    296.146        0.1204         -0.94      27
   2  -265.81818    293.355        0.0495         0.063      19
   3   -265.8196    293.365        0.0277         0.065      16
   4  -265.81992    293.587        0.0131         0.065      15

VASP's OSZICAR for Zr3Ti13, on the final 6×5×5 k-mesh:
       N       E                     dE             d eps       ncg     rms          rms(c)
DAV:   1    -0.265943348793E+03   -0.26594E+03   -0.74848E+00 12672   0.207E+01    0.302E+00
DAV:   2    -0.265942955873E+03    0.39292E-03   -0.19253E+00 14704   0.126E+01    0.261E+00
DAV:   3    -0.265834154501E+03    0.10880E+00   -0.82432E-01 14976   0.910E+00    0.104E+00
DAV:   4    -0.265843825966E+03   -0.96715E-02   -0.25341E-01 14808   0.350E+00    0.583E-01
DAV:   5    -0.265850834113E+03   -0.70081E-02   -0.10652E-01 14824   0.240E+00    0.337E-01
DAV:   6    -0.265853819594E+03   -0.29855E-02   -0.46507E-02 14824   0.145E+00    0.193E-01
DAV:   7    -0.265856699464E+03   -0.28799E-02   -0.25462E-02 14808   0.832E-01    0.138E-01
DAV:   8    -0.265857952227E+03   -0.12528E-02   -0.13571E-02 14688   0.630E-01    0.863E-02
DAV:   9    -0.265858561528E+03   -0.60930E-03   -0.74224E-03 14544   0.369E-01    0.380E-02
DAV:  10    -0.265858963685E+03   -0.40216E-03   -0.43574E-03 13896   0.253E-01    0.276E-02
DAV:  11    -0.265859189672E+03   -0.22599E-03   -0.25297E-03 12016   0.180E-01    0.189E-02
DAV:  12    -0.265859326579E+03   -0.13691E-03   -0.14802E-03  9680   0.129E-01    0.900E-03
DAV:  13    -0.265859417230E+03   -0.90650E-04   -0.89395E-04  8448   0.909E-02    0.604E-03
DAV:  14    -0.265859476038E+03   -0.58808E-04   -0.55323E-04  8232   0.761E-02    0.357E-03
DAV:  15    -0.265859514189E+03   -0.38151E-04   -0.34332E-04  8160   0.590E-02    0.205E-03
DAV:  16    -0.265859536505E+03   -0.22316E-04   -0.21143E-04  7920   0.470E-02    0.182E-03
DAV:  17    -0.265859549988E+03   -0.13483E-04   -0.13152E-04  7584   0.398E-02    0.829E-04
DAV:  18    -0.265859558195E+03   -0.82074E-05   -0.82227E-05  7344   0.303E-02    0.627E-04
DAV:  19    -0.265859563510E+03   -0.53147E-05   -0.51622E-05  7320   0.278E-02    0.435E-04
DAV:  20    -0.265859566998E+03   -0.34884E-05   -0.32880E-05  7272   0.210E-02
   1 F= -.26585957E+03 E0= -.26582227E+03  d E =-.745882E-01

ZrTi5, as DFT relaxed it:
C2/c; a 7.393, b 8.041, c 7.361, α 90.0, β 102.1, γ 90.0
Zr 4e 0.500 0.583 0.750
Ti 8f 0.259 0.086 0.500
Ti 8f 0.624 0.245 0.626
Ti 4e 0.500 0.922 0.750
Zr has 11 neighbours at 2.73–3.07 Å; Ti has 11 or 14 neighbours at 2.63–3.13 Å.

The relaxation of ZrTi5 on the coarser k-mesh, printed by the script:
step   energy/eV  volume/Å³  force/(eV/Å)  pressure/GPa  cycles
   1  -197.26895    217.747        0.1674        -1.926      26
   2  -197.30352    213.336         0.035         0.315      17
   3  -197.30476    213.927        0.0103         0.014      14

VASP's OSZICAR for ZrTi5, on the final 6×6×5 k-mesh:
       N       E                     dE             d eps       ncg     rms          rms(c)
DAV:   1    -0.197401271714E+03   -0.19740E+03   -0.54893E+00 14324   0.200E+01    0.255E+00
DAV:   2    -0.197346308915E+03    0.54963E-01   -0.10933E+00 15996   0.113E+01    0.154E+00
DAV:   3    -0.197347317051E+03   -0.10081E-02   -0.45792E-01 16516   0.725E+00    0.127E+00
DAV:   4    -0.197329480796E+03    0.17836E-01   -0.15035E-01 17396   0.391E+00    0.432E-01
DAV:   5    -0.197335794245E+03   -0.63134E-02   -0.60275E-02 17284   0.189E+00    0.264E-01
DAV:   6    -0.197337430744E+03   -0.16365E-02   -0.23689E-02 17468   0.126E+00    0.149E-01
DAV:   7    -0.197338731140E+03   -0.13004E-02   -0.10865E-02 17292   0.616E-01    0.781E-02
DAV:   8    -0.197339193956E+03   -0.46282E-03   -0.50957E-03 17236   0.363E-01    0.202E-02
DAV:   9    -0.197339439345E+03   -0.24539E-03   -0.26570E-03 16612   0.198E-01    0.114E-02
DAV:  10    -0.197339574667E+03   -0.13532E-03   -0.14370E-03 12492   0.125E-01    0.600E-03
DAV:  11    -0.197339656399E+03   -0.81732E-04   -0.81219E-04 11244   0.953E-02    0.348E-03
DAV:  12    -0.197339706088E+03   -0.49689E-04   -0.46556E-04 10580   0.650E-02    0.190E-03
DAV:  13    -0.197339734495E+03   -0.28407E-04   -0.26877E-04 10076   0.591E-02    0.846E-04
DAV:  14    -0.197339750514E+03   -0.16020E-04   -0.15661E-04  9500   0.370E-02    0.539E-04
DAV:  15    -0.197339759934E+03   -0.94199E-05   -0.91817E-05  9116   0.368E-02    0.533E-04
DAV:  16    -0.197339765553E+03   -0.56186E-05   -0.54314E-05  9044   0.238E-02    0.329E-04
DAV:  17    -0.197339768840E+03   -0.32875E-05   -0.31806E-05  9044   0.249E-02
   1 F= -.19733977E+03 E0= -.19731100E+03  d E =-.575327E-01

Zr3Ti2, as DFT relaxed it:
C2/c; a 10.346, b 5.414, c 7.909, α 90.0, β 109.5, γ 90.0
Zr 8f 0.814 0.835 0.355
Zr 4e 0.000 0.202 0.250
Ti 8f 0.892 0.344 0.541
Zr has 12 neighbours at 2.96–3.39 Å; Ti has 12 neighbours at 2.96–3.39 Å.

The relaxation of Zr3Ti2 on the coarser k-mesh, printed by the script:
step   energy/eV  volume/Å³  force/(eV/Å)  pressure/GPa  cycles
   1  -205.07172    211.806        0.0851        -1.521      21
   2  -205.01191    210.176        0.2322        -0.539      21
   3  -205.09549    207.829        0.0338         0.423      20
   4  -205.09663     208.72        0.0155         0.006      14

VASP's OSZICAR for Zr3Ti2, on the final 7×7×5 k-mesh:
       N       E                     dE             d eps       ncg     rms          rms(c)
DAV:   1    -0.205155518122E+03   -0.20516E+03   -0.73280E+00 15381   0.186E+01    0.240E+00
DAV:   2    -0.205143470997E+03    0.12047E-01   -0.93914E-01 18160   0.832E+00    0.153E+00
DAV:   3    -0.205110824332E+03    0.32647E-01   -0.32080E-01 20048   0.463E+00    0.939E-01
DAV:   4    -0.205106449071E+03    0.43753E-02   -0.14962E-01 17496   0.267E+00    0.193E-01
DAV:   5    -0.205108147771E+03   -0.16987E-02   -0.25234E-02 18736   0.124E+00    0.975E-02
DAV:   6    -0.205108912046E+03   -0.76428E-03   -0.10604E-02 19632   0.617E-01    0.681E-02
DAV:   7    -0.205109156957E+03   -0.24491E-03   -0.42238E-03 18944   0.374E-01    0.140E-02
DAV:   8    -0.205109375021E+03   -0.21806E-03   -0.18721E-03 15384   0.206E-01    0.948E-03
DAV:   9    -0.205109437899E+03   -0.62878E-04   -0.79260E-04 12960   0.143E-01    0.352E-03
DAV:  10    -0.205109494037E+03   -0.56138E-04   -0.37344E-04 11928   0.820E-02    0.182E-03
DAV:  11    -0.205109510472E+03   -0.16434E-04   -0.17203E-04 11272   0.683E-02    0.775E-04
DAV:  12    -0.205109519430E+03   -0.89586E-05   -0.82804E-05 11112   0.380E-02    0.617E-04
DAV:  13    -0.205109522640E+03   -0.32098E-05   -0.38426E-05 10392   0.356E-02    0.310E-04
DAV:  14    -0.205109524660E+03   -0.20197E-05   -0.18423E-05  9744   0.192E-02
   1 F= -.20510952E+03 E0= -.20508765E+03  d E =-.437458E-01

Zr13Ti2, as DFT relaxed it:
P-1; a 5.872, b 7.959, c 7.977, α 65.5, β 81.2, γ 81.3
Zr 2i 0.297 0.632 0.967
Zr 1a 0.000 0.000 0.000
Zr 2i 0.710 0.031 0.372
Zr 2i 0.902 0.565 0.243
Zr 2i 0.602 0.600 0.598
Zr 2i 0.493 0.833 0.171
Zr 2i 0.197 0.198 0.204
Ti 2i 0.100 0.767 0.433
Zr has 11 or 14 neighbours at 2.82–3.36 Å; Ti has 11 neighbours at 2.82–3.28 Å.

The relaxation of Zr13Ti2 on the coarser k-mesh, printed by the script:
step   energy/eV  volume/Å³  force/(eV/Å)  pressure/GPa  cycles
   1  -345.96175    336.139        0.0896        -0.775      16
   2   -345.9706    333.315        0.0539         0.061      15
   3  -345.97483    333.083        0.0334         0.134      17
   4  -345.97536    333.643        0.0097        -0.047      15

VASP's OSZICAR for Zr13Ti2, on the final 6×5×5 k-mesh:
       N       E                     dE             d eps       ncg     rms          rms(c)
DAV:   1    -0.346817746419E+03   -0.34682E+03   -0.15783E+01 26600   0.229E+01    0.616E+00
DAV:   2    -0.349274725589E+03   -0.24570E+01   -0.18171E+01 29768   0.225E+01    0.169E+01
DAV:   3    -0.345471370401E+03    0.38034E+01   -0.17657E+01 30720   0.272E+01    0.202E+00
DAV:   4    -0.346019906275E+03   -0.54854E+00   -0.27732E+00 26864   0.609E+00    0.107E+00
DAV:   5    -0.346024757532E+03   -0.48513E-02   -0.26545E-01 29840   0.286E+00    0.542E-01
DAV:   6    -0.346023582462E+03    0.11751E-02   -0.42472E-02 28360   0.115E+00    0.372E-01
DAV:   7    -0.346021324924E+03    0.22575E-02   -0.19004E-02 27600   0.737E-01    0.149E-01
DAV:   8    -0.346021386664E+03   -0.61740E-04   -0.56083E-03 30056   0.420E-01    0.108E-01
DAV:   9    -0.346021394494E+03   -0.78302E-05   -0.13147E-03 27300   0.180E-01    0.598E-02
DAV:  10    -0.346021333244E+03    0.61251E-04   -0.72800E-04 28512   0.117E-01    0.266E-02
DAV:  11    -0.346021336414E+03   -0.31702E-05   -0.17427E-04 19692   0.626E-02    0.203E-02
DAV:  12    -0.346021301784E+03    0.34629E-04   -0.83641E-05 21696   0.509E-02    0.392E-03
DAV:  13    -0.346021308276E+03   -0.64913E-05   -0.21411E-05 14836   0.318E-02    0.343E-03
DAV:  14    -0.346021320701E+03   -0.12426E-04   -0.76477E-06 13640   0.228E-02    0.172E-03
DAV:  15    -0.346021325133E+03   -0.44319E-05   -0.39251E-06 13354   0.194E-02
   1 F= -.34602133E+03 E0= -.34598891E+03  d E =-.648371E-01

Zr2Ti, as DFT relaxed it:
Cmcm; a 9.571, b 5.395, c 4.931, α 90.0, β 90.0, γ 90.0
Zr 8g 0.659 0.319 0.250
Ti 4c 0.000 0.341 0.250
Zr has 12 neighbours at 2.99–3.27 Å; Ti has 12 neighbours at 2.99–3.27 Å.

The relaxation of Zr2Ti on the coarser k-mesh, printed by the script:
step   energy/eV  volume/Å³  force/(eV/Å)  pressure/GPa  cycles
   1  -126.90537    129.606        0.1273        -1.874      14
   2  -126.92615    127.194        0.0912         0.096      11
   3  -126.92591    126.946        0.0525         0.239      12
   4  -126.92848    127.305         0.014        -0.032      13

VASP's OSZICAR for Zr2Ti, on the final 7×7×7 k-mesh:
       N       E                     dE             d eps       ncg     rms          rms(c)
DAV:   1    -0.127837784914E+03   -0.12784E+03   -0.84467E+00 10480   0.283E+01    0.642E+00
DAV:   2    -0.129995224643E+03   -0.21574E+01   -0.18801E+01 11136   0.303E+01    0.147E+01
DAV:   3    -0.126547001209E+03    0.34482E+01   -0.14222E+01 11136   0.302E+01    0.172E+00
DAV:   4    -0.126918555495E+03   -0.37155E+00   -0.11860E+00 11016   0.505E+00    0.685E-01
DAV:   5    -0.126924319462E+03   -0.57640E-02   -0.10879E-01 12024   0.224E+00    0.525E-01
DAV:   6    -0.126921682194E+03    0.26373E-02   -0.28604E-02 11240   0.161E+00    0.169E-01
DAV:   7    -0.126921520600E+03    0.16159E-03   -0.29513E-03 11864   0.341E-01    0.747E-02
DAV:   8    -0.126921528055E+03   -0.74551E-05   -0.94916E-04 11016   0.184E-01    0.295E-02
DAV:   9    -0.126921498665E+03    0.29390E-04   -0.17167E-04 11168   0.888E-02    0.108E-02
DAV:  10    -0.126921493361E+03    0.53045E-05   -0.19378E-05  8680   0.336E-02    0.360E-03
DAV:  11    -0.126921496815E+03   -0.34540E-05   -0.24974E-06  7032   0.290E-02    0.135E-03
DAV:  12    -0.126921502135E+03   -0.53208E-05   -0.11480E-06  5920   0.191E-02    0.106E-03
DAV:  13    -0.126921503037E+03   -0.90121E-06   -0.63320E-07  5704   0.181E-02
   1 F= -.12692150E+03 E0= -.12691042E+03  d E =-.221710E-01

Further known sources of error: the mesh of k-points or wave vectors.
